# Inelastic neutron scattering: Rb3Li2Tl2Ag2Sb9O27, polymorph S10

The nominal charges in Rb3Li2Tl2Ag2Sb9O27 are Rb +1, Li +1, Tl +1, Ag +1, Sb +5 and O -2.

Inelastic neutron scattering of polymorph S10: peaks of a powder's coherent one-phonon spectrum at 20 K, from the learned potential's phonons, averaged over Q from 2 to 10 1/Å
A peak is a bin, 1.31 meV wide, that stands over three combined standard errors above the dip between it and any higher one. The search starts after the first bin that lies wholly above 0.1 THz, and at most the ten highest are listed.
| Energy (meV) | THz | S (fm² per meV and atom) | Standard error of S over ten batches of directions |
| --- | --- | --- | --- |
| 3.3 | 0.79 | 0.1053 | ±0.0023 |
| 5.9 | 1.42 | 0.1075 | ±0.0013 |
| 8.5 | 2.05 | 0.1028 | ±0.0014 |
| 25.5 | 6.16 | 0.0403 | ±0.0006 |
| 32.0 | 7.74 | 0.0478 | ±0.0006 |
| 35.9 | 8.69 | 0.0418 | ±0.0007 |
| 46.4 | 11.21 | 0.0371 | ±0.0005 |
| 54.2 | 13.11 | 0.0341 | ±0.0007 |
| 62.1 | 15.00 | 0.0357 | ±0.0004 |
| 76.4 | 18.48 | 0.0395 | ±0.0009 |

Limits and warnings
The bars cover the sampling alone. Incoherent scattering, absorption, scattering by several phonons and the modes' widths are left out, as is which Q and E an instrument can reach.
With the force constants interpolated between the supercell's own wave vectors, S10 has imaginary modes down to 0.53i THz, which are left out of any sum that meets them. At q = (−1/12, 1/6, 1/12) in the conventional cell's reciprocal axes, interpolation gives 0.52i THz, and a supercell that holds that wave vector gives 0.36 THz. So that mode is an artefact of the interpolation. False softness tends to overstate the atoms' thermal motion, and makes other values that hang on the lowest modes less sure.
For Tl in S10 45% of the rms force isn't harmonic at 300 K, so that element's motion is rough from there.
No separate long-range electric term is added to the phonons, so the splitting of longitudinal from transverse optical modes is missing at Γ and rough near it.

Wall time and hardware
The phonons, the pair distributions and the neutron spectra together, in the learned potential, for S10 (45 atoms in the cell): 77 s on one H100 and 20 CPU cores, both shared with up to five other calculations.
